# Carrier masses: CrGaPRu3O9, polymorph S32

The nominal charges in CrGaPRu3O9 are Cr +3, Ga +3, P +3, Ru +3 and O -2.

Band edges (VASP, r²SCAN+U without spin–orbit coupling; interpolated by BoltzTraP2)
| State | Share that it stands for at 300 K | k-points | Valence top (eV) | Conduction bottom (eV) | Gap (eV) | Fit's miss at held-out points (meV) |
| --- | --- | --- | --- | --- | --- | --- |
| S32 | 1.00 | 196 | 8.264 | 8.759 | 0.496 | 0.9 |

Spins
U − J is 2.3 eV on Cr d, as fixed by matching HSE06's moment in this compound; 1.2 eV on Ru d, as fixed by matching half of HSE06's gap in this compound. The moments were started parallel, which needn't be the lowest order, and the cell ended with 8.0 μB. That state is kept at every temperature. That parts the two spins' edges by 9 meV for holes and 151 meV for electrons. Once heat disorders the moments both spins would count alike, which can double a band's effective density of states and add up to (k/e) ln 2 to the size of its Seebeck coefficient.

Effective masses at 300 K and a net doping of 10¹⁷ per cm³, in mₑ (BoltzTraP2; the conductivity mass is the harmonic mean of three perpendicular axes; k and [u v w], a lattice direction within 8°, refer to the cell that was run, which may be oblique and unlike the conventional one, and directions in round brackets are Cartesian in its frame; ± is the largest change with a tenth of the k-points left out)
| State | Carriers | Edge at k | Valleys there, with spin | Band's width (eV) | Conductivity mass | Lightest | Heaviest | Density-of-states mass |
| --- | --- | --- | --- | --- | --- | --- | --- | --- |
| S32 | holes | (0.375, 0, 0.5), in a valley that is flat to 12 meV as far as (0.5, 0, 0.5) | 1 | 0.23 | 6.82 ± 0.01 | 3.8 along [−1 2 0] | 26 along [1 1 2] | 8.3 |
| S32 | electrons | (0.5, 0.5, 0) | 1 | 0.35 | 4.32 ± 0.03 | 2.7 along (0.97, −0.23, 0.04) | over 30 along [1 1 2] | 3.0 |

The undoped crystal, with the gap for atoms at rest as these bands have it
| State | T (K) | Gap (eV) | N_c (per cm³) | N_v (per cm³) | Carriers of each kind (per cm³) |
| --- | --- | --- | --- | --- | --- |
| S32 | 300 | 0.50 | 1.3×10²⁰ | 6.0×10²⁰ | 1.9×10¹⁶ |
| S32 | 600 | 0.50 | 4.0×10²⁰ | 1.5×10²¹ | 6.4×10¹⁸ |
| S32 | 900 | 0.50 | 8.6×10²⁰ | 2.4×10²¹ | 5.8×10¹⁹ |

No mobility from the Boltzmann equation
For holes and electrons: Moments that heat has disordered would scatter the carriers and change their bands, which this calculation leaves out.

The open shells' filling is the one in which this run settled, from one start. If another filling lies lower, the gap could differ, and the masses by far more than their error bars.

Wall time and hardware
VASP, r²SCAN+U, the density and the bands at 196 k-points, with their fit; 30 atoms; 7330 s on 16 CPUs (AMD EPYC)
BoltzTraP2, four fits of the bands with their transport sums; 30 atoms; 27 s on 4 CPUs (AMD EPYC)
BoltzTraP2, one fit with the sums for the Hall factor; 30 atoms; 26 s on 16 CPUs (AMD EPYC)
